# Powder patterns and thermal motion: AgB3PbF12, polymorph S16

DFT here is VASP in r²SCAN+rVV10.

The nominal charges in AgB3PbF12 are Ag +1, B +3, Pb +2 and F -1.

Conventional cell of polymorph S16 at 300 K, from DFT's static cell and the learned potential's expansion by zero-point and thermal motion together
| Space group | a (Å) | b | c | α (°) | β | γ |
| --- | --- | --- | --- | --- | --- | --- |
| P1 | 4.538 | 9.531 | 10.530 | 83.0 | 87.0 | 79.2 |

Its highest X-ray peaks from 2θ = 3.1° to 70°, simulated for a wavelength of 1.5406 Å and lines 0.12° wide, each given by the reflection that adds the most at its top, and how far the learned potential's own cell would shift that
| h k l | d (Å) | 2θ (°) | Peak's height (highest = 100) | Shift in 2θ (°) |
| --- | --- | --- | --- | --- |
| 0 1 1 | 7.377 | 11.99 | 64 | −0.20 |
| 0 1 −1 | 6.585 | 13.44 | 57 | −0.18 |
| 0 1 2 | 4.793 | 18.50 | 100 | −0.23 |
| 0 1 −2 | 4.348 | 20.41 | 85 | −0.21 |
| 1 0 1 | 4.144 | 21.43 | 57 | −0.24 |
| 1 2 2 | 3.105 | 28.72 | 71 | −0.28 |

Mean square displacements in S16 at 300 K, in the learned potential (Å²)
| B | F | Ag | Pb |
| --- | --- | --- | --- |
| 0.0218 | 0.0405 | 0.0465 | 0.0198 |

Limits and warnings
Texture, absorption, anomalous scattering and diffuse scattering are left out.
Neutrons are strongly absorbed by natural B, and that absorption is left out.
With the force constants interpolated between the supercell's own wave vectors, S16 has imaginary modes down to 0.31i THz, which are left out of any sum that meets them. At q = (−1/12, −1/12, −1/12) in the conventional cell's reciprocal axes, interpolation gives 0.31i THz, and a supercell that holds that wave vector gives 0.28 THz. So that mode is an artefact of the interpolation. False softness tends to overstate the atoms' thermal motion, and makes other values that hang on the lowest modes less sure.
In S16 51% of the rms force at 300 K isn't harmonic, so its values at that temperature and above are rough.
For Ag in S16 43% of the rms force isn't harmonic at 100 K, so that element's motion is rough from there.
No separate long-range electric term is added to the phonons, so the splitting of longitudinal from transverse optical modes is missing at Γ and rough near it.
